# Self-consistent phonons for S5: LuGa2W3

Its self-consistent runs, the preliminary ones and those for corrections included. Energies and band edges depend on the cutoff and k-points, and different programs and functionals share no zero
| Program | Functional | Cutoff (eV) | Cell | Å³/atom | k-points | Energy (eV) | Pressure (GPa) | Largest force (eV/Å) |
| --- | --- | --- | --- | --- | --- | --- | --- | --- |
| Our DFT code | r2scan+rvv10 | 500 | Lu2W6Ga4 | 17.064 | 24 | −107008.14453 | −0.233 | 0.0901 |
| Our DFT code | r2scan+rvv10 | 500 | Lu2W6Ga4 | 17.032 | 68 | −107008.16057 | −0.011 | 0.0034 |
| Our DFT code | r2scan+rvv10 | 500 | Lu2W6Ga4 | 17.032 | 96 | −107008.17457 | −0.014 | 0.0230 |
| Our DFT code | r2scan+rvv10 | 500 | Lu2W6Ga4 | 17.032 | 60 | −107008.16809 | −0.007 | 0.0310 |
| Our DFT code | r2scan+rvv10 | 500 | Lu12W36Ga24 | 17.155 | 10 | −642045.72952 | −0.681 | 2.2756 |
| Our DFT code | r2scan+rvv10 | 500 | Lu12W36Ga24 | 17.155 | 10 | −642045.94230 | −0.017 | 2.3842 |
| Our DFT code | r2scan+rvv10 | 500 | Lu12W36Ga24 | 17.155 | 10 | −642046.19865 | −0.248 | 2.8252 |
| Our DFT code | r2scan+rvv10 | 500 | Lu12W36Ga24 | 17.155 | 10 | −642045.78068 | −0.011 | 2.6230 |
| Our DFT code | r2scan+rvv10 | 500 | Lu12W36Ga24 | 17.155 | 10 | −642045.83842 | −0.344 | 2.3796 |
| Our DFT code | r2scan+rvv10 | 500 | Lu12W36Ga24 | 17.155 | 10 | −642046.28479 | 0.255 | 1.9379 |
| Our DFT code | r2scan+rvv10 | 500 | Lu12W36Ga24 | 17.155 | 10 | −642046.53215 | 0.127 | 1.5076 |
| Our DFT code | r2scan+rvv10 | 500 | Lu12W36Ga24 | 17.155 | 10 | −642045.74536 | 0.271 | 2.5621 |
| Our DFT code | r2scan+rvv10 | 500 | Lu12W36Ga24 | 17.155 | 10 | −642045.92527 | −0.206 | 2.0192 |
| Our DFT code | r2scan+rvv10 | 500 | Lu12W36Ga24 | 17.155 | 10 | −642045.81235 | 0.121 | 3.3418 |
| Our DFT code | r2scan+rvv10 | 500 | Lu12W36Ga24 | 17.155 | 10 | −642045.89472 | 0.027 | 2.0944 |
| Our DFT code | r2scan+rvv10 | 500 | Lu12W36Ga24 | 17.155 | 10 | −642045.63844 | 0.392 | 2.3995 |
